# A search for the whole electrode reaction for S267: BaEuZnBr6

Its self-consistent runs, the preliminary ones and those for corrections included. Energies and band edges depend on the cutoff and k-points, and different programs and functionals share no zero
| Program | Functional | Cutoff (eV) | Cell | Å³/atom | k-points | Energy (eV) | Pressure (GPa) | Largest force (eV/Å) |
| --- | --- | --- | --- | --- | --- | --- | --- | --- |
| VASP | r2scan+rvv10 (spin) | 500 | Ba4Br8 | 34.482 | 6 | −244.60674 |  | 0.0300 |
| VASP | r2scan+rvv10 | 600 | Ba4Br8 | 33.642 | 6 | −244.63728 | 0.013 | 0.0061 |
| VASP | r2scan+rvv10 | 600 | Ba4Br8 | 33.642 | 16 | −244.64336 | 0.026 | 0.0075 |
| VASP | r2scan+rvv10 (spin) | 500 | Eu8Br16 | 32.892 | 5 | −575.89400 |  | 0.0351 |
| VASP | r2scan+rvv10 (spin) | 600 | Eu8Br16 | 31.747 | 5 | −576.12667 | 0.029 | 0.0188 |
| VASP | r2scan+rvv10 (spin) | 500 | Eu8Br16 | 31.747 | 5 | −575.94021 |  | 0.0166 |
| VASP | r2scan+rvv10 (spin) | 500 | Eu8Br16 | 31.747 | 5 | −575.97480 |  | 0.0175 |
| VASP | r2scan+rvv10 (spin) | 500 | Eu8Br16 | 31.747 | 5 | −575.94201 |  | 0.0179 |
| VASP | r2scan+rvv10 (spin) | 500 | Eu8Br16 | 31.747 | 5 | −575.94443 |  | 0.0177 |
| VASP | r2scan+rvv10 (spin) | 500 | Eu8Br16 | 31.747 | 5 | −575.94286 |  | 0.0166 |
| VASP | r2scan+rvv10 (spin) | 600 | Eu8Br16 | 31.747 | 12 | −576.12794 | −0.003 | 0.0186 |
| VASP | r2scan+rvv10 (spin) | 500 | Zn16Br32 | 32.265 | 3 | −602.11630 |  | 0.0382 |
| VASP | r2scan+rvv10 | 600 | Zn16Br32 | 28.882 | 3 | −602.57816 | −0.003 | 0.0070 |
| VASP | r2scan+rvv10 | 600 | Zn16Br32 | 28.882 | 5 | −602.65018 | −0.055 | 0.0078 |
| VASP | r2scan+rvv10 (spin) | 500 | Eu4Br8 | 33.981 | 6 | −287.91172 |  | 0.0349 |
| VASP | r2scan+rvv10 (spin) | 600 | Eu4Br8 | 32.757 | 6 | −288.01059 | 0.040 | 0.0158 |
| VASP | r2scan+rvv10 (spin) | 500 | Eu4Br8 | 32.757 | 6 | −287.94440 |  | 0.0161 |
| VASP | r2scan+rvv10 (spin) | 500 | Eu4Br8 | 32.757 | 6 | −287.95065 |  | 0.0157 |
| VASP | r2scan+rvv10 (spin) | 500 | Eu4Br8 | 32.757 | 6 | −287.93960 |  | 0.0155 |
| VASP | r2scan+rvv10 (spin) | 500 | Eu4Br8 | 32.757 | 6 | −287.93954 |  | 0.0162 |
| VASP | r2scan+rvv10 (spin) | 500 | Eu8Br16 | 32.757 | 5 | −575.87692 |  | 0.0151 |
| VASP | r2scan+rvv10 (spin) | 500 | Eu4Br8 | 32.757 | 8 | −287.95217 |  | 0.0156 |
| VASP | r2scan+rvv10 (spin) | 500 | Eu8Br16 | 32.757 | 5 | −575.87026 |  | 0.0140 |
| VASP | r2scan+rvv10 (spin) | 500 | Eu4Br8 | 32.757 | 8 | −287.94984 |  | 0.0155 |
| VASP | r2scan+rvv10 (spin) | 600 | Eu4Br8 | 32.757 | 16 | −288.02961 | 0.004 | 0.0125 |
| VASP | r2scan+rvv10 (spin) | 500 | Ba4Zn4Br16 | 33.444 | 5 | −395.18723 |  | 0.0724 |
| VASP | r2scan+rvv10 | 600 | Ba4Zn4Br16 | 32.466 | 5 | −395.26262 | 0.011 | 0.0147 |
| VASP | r2scan+rvv10 | 600 | Ba4Zn4Br16 | 32.466 | 12 | −395.26318 | 0.044 | 0.0153 |
| VASP | r2scan+rvv10 (spin) | 500 | Li1Br1 | 20.878 | 10 | −20.60768 |  | 0.0000 |
| VASP | r2scan+rvv10 | 600 | Li1Br1 | 20.242 | 8 | −20.60864 | 0.021 | 0.0000 |
| VASP | r2scan+rvv10 | 600 | Li1Br1 | 20.242 | 29 | −20.61835 | −0.082 | 0.0000 |
| VASP | r2scan+rvv10 (spin) | 500 | Eu1Zn1 | 26.182 | 10 | −47.98168 |  | 0.0000 |
| VASP | r2scan+rvv10 (spin) | 600 | Eu1Zn1 | 25.291 | 28 | −47.98258 | −0.094 | 0.0000 |
| VASP | r2scan+rvv10 (spin) | 500 | Eu2Zn2 | 25.291 | 22 | −95.92328 |  | 0.0000 |
| VASP | r2scan+rvv10 (spin) | 500 | Eu1Zn1 | 25.291 | 44 | −47.97206 |  | 0.0000 |
| VASP | r2scan+rvv10 (spin) | 500 | Eu2Zn2 | 25.291 | 56 | −95.95428 |  | 0.0000 |
| VASP | r2scan+rvv10 (spin) | 500 | Eu2Zn2 | 25.291 | 58 | −96.07810 |  | 0.0000 |
| VASP | r2scan+rvv10 (spin) | 600 | Eu2Zn2 | 25.291 | 117 | −96.10975 | −0.442 | 0.0000 |
| VASP | r2scan+rvv10 (spin) | 500 | Ba6Li3Br14 | 32.826 | 3 | −411.06203 |  | 0.1017 |
| VASP | r2scan+rvv10 | 600 | Ba6Li3Br14 | 32.068 | 6 | −411.11316 | −0.034 | 0.0190 |
| VASP | r2scan+rvv10 | 600 | Ba6Li3Br14 | 32.068 | 16 | −411.14445 | −0.049 | 0.0227 |
